# Powder patterns and thermal motion: K8MnZn2Co2Cu2PtF24, polymorph S400

DFT here is VASP in r²SCAN+rVV10.

The nominal charges in K8MnZn2Co2Cu2PtF24 are K +1, Mn +2, Zn +2, Co +2, Cu +2, Pt +2 and F -1.

Conventional cell of polymorph S400 in DFT, without thermal expansion
| Space group | a (Å) | b | c | α (°) | β | γ |
| --- | --- | --- | --- | --- | --- | --- |
| Cm | 16.174 | 8.247 | 9.089 | 90.0 | 116.5 | 90.0 |

Its highest X-ray peaks from 2θ = 3.1° to 70°, simulated for a wavelength of 1.5406 Å and lines 0.12° wide, each given by the reflection that adds the most at its top, and how far the learned potential's own cell would shift that
| h k l | d (Å) | 2θ (°) | Peak's height (highest = 100) | Shift in 2θ (°) |
| --- | --- | --- | --- | --- |
| 0 0 2 | 4.067 | 21.83 | 34 | 0.04 |
| 0 2 2 | 2.896 | 30.85 | 100 | −0.08 |
| 4 0 1 | 2.866 | 31.18 | 70 | 0.02 |
| 0 4 0 | 2.062 | 43.88 | 43 | −0.32 |
| 0 0 4 | 2.034 | 44.51 | 41 | 0.09 |
| 8 0 −2 | 2.022 | 44.79 | 40 | −0.08 |

Limits and warnings
Texture, absorption, anomalous scattering and diffuse scattering are left out.
No thermal factors or expansion could be calculated for S400, since too many of its interpolated phonons in the learned potential are imaginary.
The neutron pattern is the nuclei's alone, with no magnetic lines.
Fluorescence from Co and Mn would raise the background at this wavelength (copper Kα₁).
